# Self-consistent phonons for S4: Sr2HSN

Its self-consistent runs, the preliminary ones and those for corrections included. Energies and band edges depend on the cutoff and k-points, and different programs and functionals share no zero. A gap that is reported also takes in k-points off these meshes
| Program | Functional | Cutoff (eV) | Cell | Å³/atom | k-points | Energy (eV) | Band edges on its mesh (eV) | Pressure (GPa) | Largest force (eV/Å) |
| --- | --- | --- | --- | --- | --- | --- | --- | --- | --- |
| Our DFT code | r2scan+rvv10 | 500 | Sr4N2H2S2 | 19.283 | 16 | −16840.87494 | 6.2545 9.1340 | −0.253 | 0.0370 |
| Our DFT code | r2scan+rvv10 | 500 | Sr4N2H2S2 | 19.202 | 16 | −16840.87727 | 6.3032 9.1576 | 0.007 | 0.0057 |
| Our DFT code | r2scan+rvv10 | 500 | Sr4N2H2S2 | 19.202 | 45 | −16840.87796 | 6.3032 9.1576 | 0.007 | 0.0064 |
| Our DFT code | r2scan+rvv10 | 500 | Sr4N2H2S2 | 19.202 | 16 | −16840.87828 | 6.2310 9.4213 | 0.006 | 0.0065 |
| Our DFT code | r2scan+rvv10 | 500 | Sr16N8H8S8 | 19.560 | 4 | −67360.00460 | 6.1511 9.1507 | 0.052 | 7.9729 |
| Our DFT code | r2scan+rvv10 | 500 | Sr16N8H8S8 | 19.560 | 4 | −67361.39271 | 6.0806 9.1892 | −0.248 | 3.8156 |
| Our DFT code | r2scan+rvv10 | 500 | Sr16N8H8S8 | 19.560 | 4 | −67360.63137 | 6.2013 9.1785 | −0.536 | 6.3629 |
| Our DFT code | r2scan+rvv10 | 500 | Sr16N8H8S8 | 19.560 | 4 | −67361.18387 | 6.1418 9.1661 | −0.840 | 3.8384 |
| Our DFT code | r2scan+rvv10 | 500 | Sr16N8H8S8 | 19.560 | 4 | −67360.61060 | 6.0792 9.2023 | −0.527 | 4.5755 |
| Our DFT code | r2scan+rvv10 | 500 | Sr16N8H8S8 | 19.560 | 4 | −67360.20201 | 6.0812 9.1903 | −0.709 | 5.5340 |
| Our DFT code | r2scan+rvv10 | 500 | Sr16N8H8S8 | 19.560 | 4 | −67361.22695 | 6.0790 9.2285 | −0.603 | 4.3975 |
| Our DFT code | r2scan+rvv10 | 500 | Sr16N8H8S8 | 19.560 | 4 | −67360.30407 | 6.1654 9.2142 | −0.482 | 7.8256 |
| Our DFT code | r2scan+rvv10 | 500 | Sr16N8H8S8 | 19.560 | 4 | −67360.87716 | 6.2093 9.1194 | −0.451 | 3.9690 |
| Our DFT code | r2scan+rvv10 | 500 | Sr16N8H8S8 | 19.560 | 4 | −67361.14553 | 6.1081 9.1507 | −0.947 | 3.5859 |
| Our DFT code | r2scan+rvv10 | 500 | Sr16N8H8S8 | 19.560 | 4 | −67361.11373 | 6.1293 9.2421 | 0.792 | 8.3171 |
| Our DFT code | r2scan+rvv10 | 500 | Sr16N8H8S8 | 19.560 | 4 | −67361.76205 | 6.1150 9.2227 | −1.113 | 2.8765 |
| Our DFT code | r2scan+rvv10 | 500 | Sr16N8H8S8 | 19.560 | 4 | −67360.99002 | 6.1594 9.1919 | 1.024 | 6.9103 |
| Our DFT code | r2scan+rvv10 | 500 | Sr16N8H8S8 | 19.560 | 4 | −67360.82060 | 6.1551 9.2005 | −1.052 | 3.1913 |
